# Inelastic neutron scattering: Li4Fe2SnBr14, polymorph S27

The nominal charges in Li4Fe2SnBr14 are Li +1, Fe +3, Sn +4 and Br -1.

Inelastic neutron scattering of polymorph S27: peaks of a powder's coherent one-phonon spectrum at 20 K, from the learned potential's phonons, averaged over Q from 2 to 10 1/Å
A peak is a bin, 0.52 meV wide, that stands over three combined standard errors above the dip between it and any higher one. The search starts after the first bin that lies wholly above 0.1 THz, and at most the ten highest are listed.
| Energy (meV) | THz | S (fm² per meV and atom) | Standard error of S over ten batches of directions |
| --- | --- | --- | --- |
| 4.9 | 1.19 | 0.3048 | ±0.0143 |
| 7.5 | 1.81 | 0.3278 | ±0.0077 |
| 9.6 | 2.31 | 0.3183 | ±0.0060 |
| 13.2 | 3.19 | 0.2137 | ±0.0051 |
| 15.2 | 3.69 | 0.2206 | ±0.0041 |
| 18.9 | 4.56 | 0.0762 | ±0.0016 |
| 20.4 | 4.94 | 0.0580 | ±0.0017 |
| 23.5 | 5.69 | 0.0934 | ±0.0032 |
| 25.6 | 6.18 | 0.0569 | ±0.0016 |
| 27.1 | 6.56 | 0.0434 | ±0.0012 |

Limits and warnings
The bars cover the sampling alone. Incoherent scattering, absorption, scattering by several phonons and the modes' widths are left out, as is which Q and E an instrument can reach.
In S27 48% of the rms force at 600 K isn't harmonic, so its values at that temperature and above are rough.
For Li in S27 53% of the rms force isn't harmonic at 300 K, so that element's motion is rough from there.
No separate long-range electric term is added to the phonons, so the splitting of longitudinal from transverse optical modes is missing at Γ and rough near it.
The potential has no spins, and magnetic scattering is left out.

Wall time and hardware
The phonons, the pair distributions and the neutron spectra together, in the learned potential, for S27 (42 atoms in the cell): 19 s on one H100 and 20 CPU cores, both shared with up to five other calculations.
